# A search for the first reaction for Sr2EuMnCl8: Sr6Eu3Mn2CoCl24

Its self-consistent runs, the preliminary ones and those for corrections included. Energies and band edges depend on the program, functional, cutoff and k-points. VASP's pressures are less well converged than its energies
| Program | Functional | Cutoff (eV) | Cell | Å³/atom | k-points | Energy (eV) | Pressure (GPa) | Largest force (eV/Å) |
| --- | --- | --- | --- | --- | --- | --- | --- | --- |
| VASP | r2scan+rvv10 (spin) | 500 | Eu4Cl8 | 25.075 | 9 | −235.33068 |  | 0.0302 |
| VASP | r2scan+rvv10 (spin) | 600 | Eu4Cl8 | 24.428 | 6 | −235.44129 | 0.054 | 0.0033 |
| VASP | r2scan+rvv10 (spin) | 500 | Eu4Cl8 | 24.428 | 8 | −235.34396 |  | 0.0074 |
| VASP | r2scan+rvv10 (spin) | 500 | Eu4Cl8 | 24.428 | 8 | −235.35638 |  | 0.0045 |
| VASP | r2scan+rvv10 (spin) | 500 | Eu4Cl8 | 24.428 | 8 | −235.34145 |  | 0.0058 |
| VASP | r2scan+rvv10 (spin) | 500 | Eu4Cl8 | 24.428 | 8 | −235.34400 |  | 0.0056 |
| VASP | r2scan+rvv10 (spin) | 500 | Eu8Cl16 | 24.428 | 6 | −470.68820 |  | 0.0071 |
| VASP | r2scan+rvv10 (spin) | 600 | Eu4Cl8 | 24.428 | 22 | −235.44253 | 0.031 | 0.0042 |
| VASP | r2scan+rvv10 (spin) | 500 | Mn1Cl2 | 24.195 | 10 | −32.47869 |  | 0.0380 |
| VASP | r2scan+rvv10 (spin) | 600 | Mn1Cl2 | 22.569 | 8 | −32.50898 | 0.082 | 0.0157 |
| VASP | r2scan+rvv10 (spin) | 600 | Mn1Cl2 | 22.553 | 8 | −32.50903 | 0.002 | 0.0006 |
| VASP | r2scan+rvv10 (spin) | 500 | Mn2Cl4 | 22.553 | 13 | −64.99451 |  | 0.0136 |
| VASP | r2scan+rvv10 (spin) | 500 | Mn1Cl2 | 22.553 | 10 | −32.49599 |  | 0.0049 |
| VASP | r2scan+rvv10 (spin) | 500 | Mn2Cl4 | 22.553 | 8 | −64.99296 |  | 0.0046 |
| VASP | r2scan+rvv10 (spin) | 500 | Mn1Cl2 | 22.553 | 16 | −32.49585 |  | 0.0043 |
| VASP | r2scan+rvv10 (spin) | 500 | Mn2Cl4 | 22.553 | 21 | −64.99562 |  | 0.0139 |
| VASP | r2scan+rvv10 (spin) | 500 | Mn1Cl2 | 22.553 | 20 | −32.49615 |  | 0.0044 |
| VASP | r2scan+rvv10 (spin) | 500 | Mn4Cl8 | 22.553 | 13 | −129.99299 |  | 0.0293 |
| VASP | r2scan+rvv10 (spin) | 600 | Mn1Cl2 | 22.553 | 40 | −32.50900 | 0.149 | 0.0008 |
| VASP | r2scan+rvv10 (spin) | 500 | Eu1Sr4Cl10 | 28.568 | 4 | −217.69658 |  | 0.2325 |
| VASP | r2scan+rvv10 (spin) | 600 | Eu1Sr4Cl10 | 27.837 | 4 | −217.77226 | −0.000 | 0.0039 |
| VASP | r2scan+rvv10 (spin) | 500 | Eu2Sr8Cl20 | 27.837 | 7 | −435.47722 |  | 0.0055 |
| VASP | r2scan+rvv10 (spin) | 500 | Eu1Sr4Cl10 | 27.837 | 8 | −217.73949 |  | 0.0036 |
| VASP | r2scan+rvv10 (spin) | 500 | Eu1Sr4Cl10 | 27.837 | 4 | −217.73934 |  | 0.0028 |
| VASP | r2scan+rvv10 (spin) | 600 | Eu1Sr4Cl10 | 27.837 | 10 | −217.77260 | 0.073 | 0.0040 |
| VASP | r2scan+rvv10 (spin) | 500 | Cl4Eu1Sr1 | 28.695 | 9 | −98.47194 |  | 0.0427 |
| VASP | r2scan+rvv10 (spin) | 600 | Cl4Eu1Sr1 | 27.600 | 9 | −98.52616 | 0.017 | 0.0080 |
| VASP | r2scan+rvv10 (spin) | 500 | Cl8Eu2Sr2 | 27.600 | 5 | −197.00277 |  | 0.0086 |
| VASP | r2scan+rvv10 (spin) | 500 | Cl4Eu1Sr1 | 27.600 | 10 | −98.50251 |  | 0.0089 |
| VASP | r2scan+rvv10 (spin) | 500 | Cl4Eu1Sr1 | 27.600 | 9 | −98.50230 |  | 0.0088 |
| VASP | r2scan+rvv10 (spin) | 500 | Cl8Eu2Sr2 | 27.600 | 6 | −197.00473 |  | 0.0084 |
| VASP | r2scan+rvv10 (spin) | 600 | Cl4Eu1Sr1 | 27.600 | 20 | −98.52682 | 0.097 | 0.0079 |
| VASP | r2scan+rvv10 (spin) | 500 | Sr2Mn2Cl8 | 26.365 | 5 | −144.27684 |  | 0.0433 |
| VASP | r2scan+rvv10 (spin) | 600 | Sr2Mn2Cl8 | 25.740 | 5 | −144.32849 | 0.026 | 0.0086 |
| VASP | r2scan+rvv10 (spin) | 500 | Sr2Mn2Cl8 | 25.740 | 5 | −144.30629 |  | 0.0113 |
| VASP | r2scan+rvv10 (spin) | 500 | Sr2Mn2Cl8 | 25.740 | 5 | −144.29822 |  | 0.0081 |
| VASP | r2scan+rvv10 (spin) | 500 | Sr4Mn4Cl16 | 25.740 | 10 | −288.59820 |  | 0.0110 |
| VASP | r2scan+rvv10 (spin) | 500 | Sr2Mn2Cl8 | 25.740 | 9 | −144.29520 |  | 0.0074 |
| VASP | r2scan+rvv10 (spin) | 600 | Sr2Mn2Cl8 | 25.740 | 14 | −144.33657 | 0.076 | 0.0154 |
| VASP | r2scan+rvv10 (spin) | 500 | Eu1Sr4Cl10 | 28.857 | 6 | −217.67087 |  | 0.1226 |
| VASP | r2scan+rvv10 (spin) | 600 | Eu1Sr4Cl10 | 27.818 | 6 | −217.77104 | 0.036 | 0.0255 |
| VASP | r2scan+rvv10 (spin) | 500 | Eu2Sr8Cl20 | 27.818 | 8 | −435.47432 |  | 0.0251 |
| VASP | r2scan+rvv10 (spin) | 500 | Eu1Sr4Cl10 | 27.818 | 10 | −217.73800 |  | 0.0250 |
| VASP | r2scan+rvv10 (spin) | 500 | Eu1Sr4Cl10 | 27.818 | 6 | −217.73964 |  | 0.0246 |
| VASP | r2scan+rvv10 (spin) | 600 | Eu1Sr4Cl10 | 27.818 | 10 | −217.77109 | 0.097 | 0.0245 |
| VASP | r2scan+rvv10 (spin) | 500 | Mn2Sr1Cl6 | 25.849 | 7 | −104.58646 |  | 0.0279 |
| VASP | r2scan+rvv10 (spin) | 600 | Mn2Sr1Cl6 | 25.276 | 7 | −104.63004 | 0.004 | 0.0038 |
| VASP | r2scan+rvv10 (spin) | 500 | Mn2Sr1Cl6 | 25.276 | 7 | −104.59479 |  | 0.0063 |
| VASP | r2scan+rvv10 (spin) | 500 | Mn2Sr1Cl6 | 25.276 | 7 | −104.59899 |  | 0.0012 |
| VASP | r2scan+rvv10 (spin) | 500 | Mn4Sr2Cl12 | 25.276 | 4 | −209.19802 |  | 0.0023 |
| VASP | r2scan+rvv10 (spin) | 500 | Mn2Sr1Cl6 | 25.276 | 8 | −104.59686 |  | 0.0000 |
| VASP | r2scan+rvv10 (spin) | 600 | Mn2Sr1Cl6 | 25.276 | 18 | −104.63051 | 0.112 | 0.0023 |
| VASP | r2scan+rvv10 (spin) | 500 | Sr4Cl8 | 25.865 | 9 | −159.07157 |  | 0.0276 |
| VASP | r2scan+rvv10 | 600 | Sr4Cl8 | 25.288 | 6 | −159.10204 | 0.019 | 0.0057 |
| VASP | r2scan+rvv10 | 600 | Sr4Cl8 | 25.288 | 20 | −159.10289 | 0.094 | 0.0059 |
| VASP | r2scan+rvv10 (spin) | 500 | Sr1Cl2 | 28.430 | 8 | −39.74294 |  | 0.0000 |
| VASP | r2scan+rvv10 | 600 | Sr1Cl2 | 27.998 | 8 | −39.74831 | −0.010 | 0.0000 |
| VASP | r2scan+rvv10 | 600 | Sr1Cl2 | 27.998 | 16 | −39.74834 | 0.054 | 0.0000 |
| VASP | r2scan+rvv10 | 600 | O1H2 | 650.000 | 1 | −15.06426 | −0.002 | 0.0012 |
| VASP | r2scan+rvv10 | 600 | O1H2 | 650.000 | 1 | −15.06427 | −0.002 | 0.0012 |
| VASP | r2scan+rvv10 (spin) | 500 | H24O12 | 7.553 | 6 | −189.25167 |  | 0.1471 |
| VASP | r2scan+rvv10 | 600 | H24O12 | 7.623 | 6 | −189.36414 | 0.038 | 0.0126 |
| VASP | r2scan+rvv10 | 600 | H24O12 | 7.623 | 16 | −189.36346 | −0.243 | 0.0133 |
| VASP | r2scan+rvv10 (spin) | 500 | H24O12 | 7.799 | 6 | −189.14530 |  | 0.1302 |
| VASP | r2scan+rvv10 | 600 | H24O12 | 7.701 | 6 | −189.29032 | 0.011 | 0.0062 |
| VASP | r2scan+rvv10 | 600 | H24O12 | 7.701 | 18 | −189.29003 | −0.193 | 0.0065 |
| VASP | r2scan+rvv10 (spin) | 500 | H8O4 | 6.227 | 12 | −63.04217 |  | 0.1829 |
| VASP | r2scan+rvv10 | 600 | H8O4 | 6.065 | 12 | −63.09342 | 0.128 | 0.0228 |
| VASP | r2scan+rvv10 | 600 | H8O4 | 6.065 | 40 | −63.09322 | −0.156 | 0.0229 |
| VASP | r2scan+rvv10 (spin) | 500 | Cl8H8O4Sr4 | 16.731 | 8 | −222.75207 |  | 0.1644 |
| VASP | r2scan+rvv10 | 600 | Cl8H8O4Sr4 | 16.306 | 6 | −222.84019 | 0.035 | 0.0218 |
| VASP | r2scan+rvv10 | 600 | Cl8H8O4Sr4 | 16.306 | 18 | −222.84408 | 0.034 | 0.0212 |
| VASP | r2scan+rvv10 (spin) | 500 | Eu2H8Cl4O4 | 13.608 | 10 | −181.05476 |  | 0.0625 |
| VASP | r2scan+rvv10 (spin) | 600 | Eu2H8Cl4O4 | 12.889 | 10 | −181.26411 | −0.026 | 0.0358 |
| VASP | r2scan+rvv10 (spin) | 600 | Eu2H8Cl4O4 | 12.865 | 10 | −181.26477 | 0.104 | 0.0060 |
| VASP | r2scan+rvv10 (spin) | 500 | Eu2H8Cl4O4 | 12.865 | 10 | −181.18055 |  | 0.0627 |
| VASP | r2scan+rvv10 (spin) | 500 | Eu2H8Cl4O4 | 12.865 | 10 | −181.18296 |  | 0.0638 |
| VASP | r2scan+rvv10 (spin) | 500 | Eu4H16Cl8O8 | 12.865 | 8 | −362.35919 |  | 0.0660 |
| VASP | r2scan+rvv10 (spin) | 500 | Eu2H8Cl4O4 | 12.865 | 12 | −181.18428 |  | 0.0642 |
| VASP | r2scan+rvv10 (spin) | 600 | Eu2H8Cl4O4 | 12.865 | 32 | −181.26457 | −0.072 | 0.0060 |
| VASP | r2scan+rvv10 (spin) | 500 | Eu2H8Cl4O4 | 13.608 | 37 | −181.05370 |  | 0.0627 |
| VASP | r2scan+rvv10 (spin) | 500 | Eu2H8Cl4O4 | 13.608 | 37 | −181.05128 |  | 0.0625 |
| VASP | r2scan+rvv10 (spin) | 500 | Eu4H16Cl8O8 | 13.608 | 22 | −362.10632 |  | 0.0674 |
| VASP | r2scan+rvv10 (spin) | 600 | Eu4H16Cl8O8 | 13.608 | 18 | −362.26727 | −0.494 | 0.0692 |
